# Excerpts of the DFT runs: KLuBr4

Calculated with VASP (r²SCAN+rVV10).

The nominal charges in KLuBr4 are K +1, Lu +3 and Br -1.

VASP, the last line of OSZICAR for every state that had DFT:
polymorph S5, state S5, 12 atoms: 1 F= -.22007056E+03 E0= -.22007056E+03  d E =-.620886E-26
    E0 / atoms = -220.07056 / 12 = -18.33921 eV
polymorph S1, state S1, 36 atoms: 1 F= -.66020841E+03 E0= -.66020841E+03  d E =-.197850E-27
    E0 / atoms = -660.20841 / 36 = -18.33912 eV
polymorph S4, state S4, 48 atoms: 1 F= -.88026049E+03 E0= -.88026049E+03  d E =-.823076E-15
    E0 / atoms = -880.26049 / 48 = -18.33876 eV
polymorph S2, state S2, 24 atoms: 1 F= -.44012177E+03 E0= -.44012177E+03  d E =-.477638E-12
    E0 / atoms = -440.12177 / 24 = -18.33841 eV
polymorph S3, state S3, 48 atoms: 1 F= -.88023436E+03 E0= -.88023436E+03  d E =-.379095E-15
    E0 / atoms = -880.23436 / 48 = -18.33822 eV
polymorph S6, state S6, 24 atoms: 1 F= -.44010386E+03 E0= -.44010386E+03  d E =-.408181E-42
    E0 / atoms = -440.10386 / 24 = -18.33766 eV
polymorph S7, state S7, 24 atoms: 1 F= -.43999959E+03 E0= -.43999959E+03  d E =-.225569E-53
    E0 / atoms = -439.99959 / 24 = -18.33332 eV
polymorph S8, state S8, 36 atoms: 1 F= -.65998658E+03 E0= -.65998658E+03  d E =-.209524E-24
    E0 / atoms = -659.98658 / 36 = -18.33296 eV
polymorph S12, state S12, 24 atoms: 1 F= -.43991361E+03 E0= -.43991361E+03  d E =-.821971E-16
    E0 / atoms = -439.91361 / 24 = -18.32973 eV
polymorph S39, state S39, 48 atoms: 1 F= -.87964518E+03 E0= -.87964518E+03  d E =-.143367E-34
    E0 / atoms = -879.64518 / 48 = -18.32594 eV
polymorph S67, state S67, 24 atoms: 1 F= -.43981878E+03 E0= -.43981878E+03  d E =-.459191E-13
    E0 / atoms = -439.81878 / 24 = -18.32578 eV
polymorph S49, state S49, 48 atoms: 1 F= -.87962163E+03 E0= -.87962163E+03  d E =-.524683E-11
    E0 / atoms = -879.62163 / 48 = -18.32545 eV
polymorph S11, state S11, 24 atoms: 1 F= -.43980773E+03 E0= -.43980773E+03  d E =-.111167E-37
    E0 / atoms = -439.80773 / 24 = -18.32532 eV
polymorph S106, state S106, 24 atoms: 1 F= -.43977501E+03 E0= -.43977501E+03  d E =-.457231E-11
    E0 / atoms = -439.77501 / 24 = -18.32396 eV
polymorph S147, state S145, 48 atoms: 1 F= -.87930364E+03 E0= -.87930364E+03  d E =-.580990E-37
    E0 / atoms = -879.30364 / 48 = -18.31883 eV
polymorph S147, state S147, 24 atoms: 1 F= -.43964663E+03 E0= -.43964663E+03  d E =-.399255E-29
    E0 / atoms = -439.64663 / 24 = -18.31861 eV
polymorph S201, state S201, 24 atoms: 1 F= -.43960318E+03 E0= -.43960318E+03  d E =-.256805E-14
    E0 / atoms = -439.60318 / 24 = -18.31680 eV
polymorph S286, state S286, 12 atoms: 1 F= -.21977481E+03 E0= -.21977481E+03  d E =-.322553E-27
    E0 / atoms = -219.77481 / 12 = -18.31457 eV
polymorph S338, state S338, 12 atoms: 1 F= -.21974022E+03 E0= -.21974022E+03  d E =-.527530E-13
    E0 / atoms = -219.74022 / 12 = -18.31169 eV
The same for the competing phases that are in no reaction up to 1200 K:
BrK (a lone molecule), 2 atoms: 1 F= -.23031794E+02 E0= -.23031794E+02  d E =-.715245E-16
    E0 / atoms = -23.03179 / 2 = -11.51590 eV
Br3Lu (a lone molecule), 4 atoms: 1 F= -.81772281E+02 E0= -.81772281E+02  d E =-.219460E-27
    E0 / atoms = -81.77228 / 4 = -20.44307 eV

VASP's OSZICAR for state S2:
       N       E                     dE             d eps       ncg     rms          rms(c)
DAV:   1    -0.440119999762E+03   -0.44012E+03   -0.41758E+00  7950   0.991E+00    0.214E+00
DAV:   2    -0.440116237460E+03    0.37623E-02   -0.57896E-01 11085   0.498E+00    0.130E+00
DAV:   3    -0.440117530552E+03   -0.12931E-02   -0.72800E-02 10650   0.983E-01    0.588E-01
DAV:   4    -0.440120682530E+03   -0.31520E-02   -0.14335E-02 10740   0.496E-01    0.196E-01
DAV:   5    -0.440121294637E+03   -0.61211E-03   -0.17113E-03  9990   0.241E-01    0.959E-02
DAV:   6    -0.440121630894E+03   -0.33626E-03   -0.49865E-04  9750   0.161E-01    0.247E-02
DAV:   7    -0.440121755776E+03   -0.12488E-03   -0.18820E-04  9840   0.524E-02    0.116E-02
DAV:   8    -0.440121746881E+03    0.88944E-05   -0.49534E-05  8070   0.196E-02    0.667E-03
DAV:   9    -0.440121773410E+03   -0.26528E-04   -0.74311E-06  5385   0.114E-02    0.337E-03
DAV:  10    -0.440121772625E+03    0.78439E-06   -0.30228E-06  4485   0.938E-03
   1 F= -.44012177E+03 E0= -.44012177E+03  d E =-.400708E-12

VASP's OUTCAR for state S2, positions and forces, with the atoms in the order K K K K Br Br Br Br Br Br Br Br Br Br Br Br Br Br Br Br Lu Lu Lu Lu:
 POSITION                                       TOTAL-FORCE (eV/Angst)
 -----------------------------------------------------------------------------------
     -5.72228     -5.87466    -13.96284         0.001255     -0.002709      0.000307
     -8.34136     -2.52282    -11.42457        -0.001255     -0.002709     -0.000307
     -3.65348     -0.82902     -2.96210        -0.001255      0.002709     -0.000307
     -1.03440     -4.18086     -5.50037         0.001255      0.002709      0.000307
     -7.59211     -6.16570    -16.67420        -0.004341     -0.004770     -0.004778
     -3.52363     -0.57052     -9.77901        -0.002221      0.001259      0.004722
     -1.78365     -0.53798     -0.25074         0.004341      0.004770      0.004778
     -5.85213     -6.13316     -7.14593         0.002221     -0.001259     -0.004722
     -3.41369     -3.92236    -15.60840         0.002221      0.001259     -0.004722
     -6.47153     -2.81386     -8.71321         0.004341     -0.004770      0.004778
     -5.96207     -2.78132     -1.31654        -0.002221     -0.001259      0.004722
     -2.90423     -3.88982     -8.21173        -0.004341      0.004770     -0.004778
     -6.84344     -2.57618    -14.43259        -0.002946     -0.000129     -0.004384
     -4.15470     -3.89141    -11.82055        -0.002616     -0.001309      0.009079
     -2.53231     -4.12750     -2.49235         0.002946      0.000129      0.004384
     -5.22106     -2.81227     -5.10439         0.002616      0.001309     -0.009079
     -2.78262     -0.53957    -13.56686         0.002616     -0.001309     -0.009079
     -7.22019     -5.92802    -10.95482         0.002946     -0.000129      0.004384
     -6.59314     -6.16412     -3.35808        -0.002616      0.001309      0.009079
     -2.15556     -0.77566     -5.97012        -0.002946      0.000129     -0.004384
     -8.98297     -1.68524    -15.77225         0.003598     -0.001055      0.000024
     -5.08067     -5.03708     -9.61516        -0.003598     -0.001055     -0.000024
     -0.39279     -5.01844     -1.15269        -0.003598      0.001055     -0.000024
     -4.29509     -1.66660     -7.30978         0.003598      0.001055      0.000024
 -----------------------------------------------------------------------------------
    total drift:                               -0.000000      0.000000      0.000000
